# A search for the easiest hydrolysis for S90: Li4Fe2SnBr14

Its self-consistent runs, the preliminary ones and those for corrections included. Energies and band edges depend on the cutoff and k-points, and different programs and functionals share no zero
| Program | Functional | Cutoff (eV) | Cell | Å³/atom | k-points | Energy (eV) | Pressure (GPa) | Largest force (eV/Å) |
| --- | --- | --- | --- | --- | --- | --- | --- | --- |
| VASP | r2scan+rvv10 (spin) | 500 | Br4Fe1Li1 | 30.795 | 6 | −77.64751 |  | 0.0236 |
| VASP | r2scan+rvv10 (spin) | 600 | Br4Fe1Li1 | 29.513 | 5 | −77.72739 | 0.009 | 0.0032 |
| VASP | r2scan+rvv10 | 500 | Br4Fe1Li1 | 29.513 | 6 | −74.66889 |  | 0.7915 |
| VASP | r2scan+rvv10 (spin) | 500 | Br4Fe1Li1 | 29.513 | 6 | −77.66302 |  | 0.0158 |
| VASP | r2scan+rvv10 (spin) | 500 | Br8Fe2Li2 | 29.513 | 8 | −155.33601 |  | 0.0168 |
| VASP | r2scan+rvv10 (spin) | 500 | Br4Fe1Li1 | 29.513 | 8 | −77.66286 |  | 0.0157 |
| VASP | r2scan+rvv10 (spin) | 500 | Br8Fe2Li2 | 29.513 | 6 | −155.33927 |  | 0.0172 |
| VASP | r2scan+rvv10 (spin) | 600 | Br8Fe2Li2 | 29.513 | 16 | −155.48644 | −0.005 | 0.0072 |
| VASP | r2scan+rvv10 (spin) | 500 | Li2Sn1Br6 | 28.891 | 7 | −121.68470 |  | 0.0455 |
| VASP | r2scan+rvv10 | 600 | Li2Sn1Br6 | 26.961 | 7 | −121.74682 | −0.020 | 0.0007 |
| VASP | r2scan+rvv10 | 600 | Li2Sn1Br6 | 26.961 | 18 | −121.74903 | 0.016 | 0.0024 |
| VASP | r2scan+rvv10 (spin) | 500 | Fe2Br6 | 29.284 | 5 | −114.13127 |  | 0.0897 |
| VASP | r2scan+rvv10 (spin) | 600 | Fe2Br6 | 27.359 | 4 | −114.30813 | −0.013 | 0.0043 |
| VASP | r2scan+rvv10 | 500 | Fe2Br6 | 27.359 | 5 | −110.55017 |  | 1.2249 |
| VASP | r2scan+rvv10 (spin) | 500 | Fe2Br6 | 27.359 | 5 | −114.18077 |  | 0.0107 |
| VASP | r2scan+rvv10 (spin) | 500 | Fe2Br6 | 27.359 | 5 | −114.19057 |  | 0.0579 |
| VASP | r2scan+rvv10 (spin) | 500 | Fe4Br12 | 27.359 | 4 | −228.40691 |  | 0.0181 |
| VASP | r2scan+rvv10 (spin) | 500 | Fe2Br6 | 27.359 | 8 | −114.18059 |  | 0.0129 |
| VASP | r2scan+rvv10 (spin) | 500 | Fe4Br12 | 27.359 | 4 | −228.37696 |  | 0.0569 |
| VASP | r2scan+rvv10 (spin) | 600 | Fe2Br6 | 27.359 | 19 | −114.31892 | −0.237 | 0.0644 |
| VASP | r2scan+rvv10 (spin) | 600 | Fe4Br12 | 27.359 | 10 | −228.66598 | −0.038 | 0.0147 |
| VASP | r2scan+rvv10 (spin) | 500 | Li1Br1 | 20.878 | 10 | −20.60768 |  | 0.0000 |
| VASP | r2scan+rvv10 | 600 | Li1Br1 | 20.242 | 8 | −20.60864 | 0.021 | 0.0000 |
| VASP | r2scan+rvv10 | 600 | Li1Br1 | 20.242 | 29 | −20.61835 | −0.082 | 0.0000 |
| VASP | r2scan+rvv10 | 600 | O1H2 | 650.000 | 1 | −15.06427 | −0.002 | 0.0012 |
| VASP | r2scan+rvv10 | 600 | H1Br1 | 975.000 | 1 | −16.70240 | −0.000 | 0.0005 |
| VASP | r2scan+rvv10 (spin) | 500 | Fe2H2O4 | 8.320 | 20 | −71.53694 |  | 0.0965 |
| VASP | r2scan+rvv10 (spin) | 600 | Fe2H2O4 | 8.321 | 20 | −71.67198 | −0.078 | 0.0077 |
| VASP | r2scan+rvv10 (spin) | 600 | Fe2H2O4 | 8.321 | 84 | −71.67268 | −0.092 | 0.0065 |
| VASP | r2scan+rvv10 | 500 | Fe2H2O4 | 8.321 | 36 | −68.78061 |  | 0.9333 |
| VASP | r2scan+rvv10 (spin) | 500 | Fe2H2O4 | 8.321 | 36 | −71.53947 |  | 0.0463 |
| VASP | r2scan+rvv10 (spin) | 500 | Fe2H2O4 | 8.321 | 36 | −72.09623 |  | 0.3361 |
| VASP | r2scan+rvv10 (spin) | 500 | Fe4H4O8 | 8.321 | 26 | −143.74776 |  | 0.3636 |
| VASP | r2scan+rvv10 (spin) | 500 | Fe4H4O8 | 8.321 | 22 | −143.39491 |  | 0.2222 |
| VASP | r2scan+rvv10 (spin) | 500 | Fe4H4O8 | 8.321 | 22 | −143.97234 |  | 0.5200 |
| VASP | r2scan+rvv10 (spin) | 500 | Fe4H4O8 | 8.321 | 25 | −143.68602 |  | 0.4400 |
| VASP | r2scan+rvv10 (spin) | 500 | Fe2H2O4 | 8.321 | 36 | −71.53788 |  | 0.0463 |
| VASP | r2scan+rvv10 (spin) | 500 | Fe4H4O8 | 8.321 | 26 | −143.73544 |  | 0.3813 |
| VASP | r2scan+rvv10 (spin) | 600 | Fe2H2O4 | 8.154 | 16 | −72.27920 | −0.004 | 0.0032 |
| VASP | r2scan+rvv10 (spin) | 500 | Li4Sn2H12O12 | 8.634 | 10 | −220.17876 |  | 0.1682 |
| VASP | r2scan+rvv10 | 600 | Li4Sn2H12O12 | 8.293 | 6 | −220.34934 | 0.021 | 0.0243 |
| VASP | r2scan+rvv10 | 600 | Li4Sn2H12O12 | 8.293 | 30 | −220.35047 | −0.117 | 0.0239 |
| VASP | r2scan+rvv10 (spin) | 500 | Fe6Br18 | 28.708 | 3 | −342.37186 |  | 0.1854 |
| VASP | r2scan+rvv10 (spin) | 600 | Fe6Br18 | 27.447 | 3 | −342.89350 | 0.038 | 0.0124 |
| VASP | r2scan+rvv10 (spin) | 600 | Fe6Br18 | 27.447 | 14 | −342.90688 | 0.046 | 0.0102 |
| VASP | r2scan+rvv10 | 500 | Fe6Br18 | 27.447 | 4 | −331.65147 |  | 1.2230 |
| VASP | r2scan+rvv10 (spin) | 500 | Fe6Br18 | 27.447 | 4 | −342.51620 |  | 0.0137 |
| VASP | r2scan+rvv10 (spin) | 500 | Fe6Br18 | 27.447 | 4 | −342.53520 |  | 0.0629 |
| VASP | r2scan+rvv10 (spin) | 500 | Fe6Br18 | 27.447 | 4 | −342.56293 |  | 0.0217 |
| VASP | r2scan+rvv10 (spin) | 500 | Fe6Br18 | 27.447 | 4 | −342.54144 |  | 0.0649 |
| VASP | r2scan+rvv10 (spin) | 500 | Fe6Br18 | 27.447 | 4 | −342.53971 |  | 0.0655 |
| VASP | r2scan+rvv10 (spin) | 600 | Fe6Br18 | 27.447 | 9 | −342.95371 | −0.009 | 0.0189 |
| VASP | r2scan+rvv10 (spin) | 500 | Br8Fe3 | 34.688 | 8 | −157.32634 |  | 0.1524 |
| VASP | r2scan+rvv10 (spin) | 600 | Br8Fe3 | 29.383 | 8 | −157.75150 | −0.003 | 0.0128 |
| VASP | r2scan+rvv10 (spin) | 600 | Br8Fe3 | 29.369 | 8 | −157.75147 | −0.010 | 0.0042 |
| VASP | r2scan+rvv10 (spin) | 600 | Br8Fe3 | 29.369 | 24 | −157.75192 | 0.047 | 0.0030 |
| VASP | r2scan+rvv10 | 500 | Br8Fe3 | 29.369 | 12 | −150.27699 |  | 1.3229 |
| VASP | r2scan+rvv10 (spin) | 500 | Br8Fe3 | 29.369 | 12 | −157.55453 |  | 0.0085 |
| VASP | r2scan+rvv10 (spin) | 500 | Br8Fe3 | 29.369 | 12 | −157.45120 |  | 0.1690 |
| VASP | r2scan+rvv10 (spin) | 500 | Br16Fe6 | 29.369 | 8 | −315.32915 |  | 0.1525 |
| VASP | r2scan+rvv10 (spin) | 500 | Br8Fe3 | 29.369 | 13 | −157.55496 |  | 0.0085 |
| VASP | r2scan+rvv10 (spin) | 500 | Br8Fe3 | 29.369 | 12 | −157.53046 |  | 0.4493 |
| VASP | r2scan+rvv10 (spin) | 500 | Br16Fe6 | 29.369 | 6 | −315.36700 |  | 0.1507 |
| VASP | r2scan+rvv10 (spin) | 500 | Br16Fe6 | 29.369 | 6 | −314.87163 |  | 0.1419 |
| VASP | r2scan+rvv10 (spin) | 600 | Br16Fe6 | 29.046 | 4 | −315.77361 | 0.009 | 0.0141 |
| VASP | r2scan+rvv10 (spin) | 600 | Br16Fe6 | 29.088 | 6 | −315.78261 | −0.023 | 0.0043 |
| VASP | r2scan+rvv10 (spin) | 600 | Br16Fe6 | 29.088 | 13 | −315.78267 | 0.044 | 0.0027 |
| VASP | r2scan+rvv10 (spin) | 500 | Br8Fe3 | 34.688 | 13 | −157.32563 |  | 0.1520 |
| VASP | r2scan+rvv10 (spin) | 500 | Br8Fe3 | 34.688 | 13 | −157.25616 |  | 0.1161 |
| VASP | r2scan+rvv10 (spin) | 500 | Br16Fe6 | 34.688 | 8 | −314.86431 |  | 0.1633 |
| VASP | r2scan+rvv10 (spin) | 500 | Li1Fe2Br8 | 37.347 | 6 | −146.96438 |  | 0.1648 |
| VASP | r2scan+rvv10 (spin) | 600 | Li1Fe2Br8 | 31.236 | 6 | −147.37241 | −0.007 | 0.0058 |
| VASP | r2scan+rvv10 (spin) | 600 | Li1Fe2Br8 | 31.165 | 9 | −147.37167 | 0.013 | 0.0057 |
| VASP | r2scan+rvv10 (spin) | 600 | Li1Fe2Br8 | 31.165 | 24 | −147.37159 | 0.042 | 0.0079 |
| VASP | r2scan+rvv10 | 500 | Li1Fe2Br8 | 31.165 | 12 | −142.62075 |  | 1.7723 |
| VASP | r2scan+rvv10 (spin) | 500 | Li1Fe2Br8 | 31.165 | 12 | −147.22678 |  | 0.0152 |
| VASP | r2scan+rvv10 (spin) | 500 | Li1Fe2Br8 | 31.165 | 12 | −146.98811 |  | 0.4418 |
| VASP | r2scan+rvv10 (spin) | 500 | Li2Fe4Br16 | 31.165 | 6 | −293.95592 |  | 0.4262 |
| VASP | r2scan+rvv10 (spin) | 500 | Li2Fe4Br16 | 31.165 | 6 | −294.51539 |  | 0.0318 |
| VASP | r2scan+rvv10 (spin) | 500 | Li2Fe4Br16 | 31.165 | 9 | −293.98952 |  | 0.4427 |
| VASP | r2scan+rvv10 (spin) | 500 | Li1Fe2Br8 | 31.165 | 13 | −147.22705 |  | 0.0146 |
| VASP | r2scan+rvv10 (spin) | 500 | Li2Fe4Br16 | 31.165 | 8 | −293.93782 |  | 0.4035 |
| VASP | r2scan+rvv10 (spin) | 600 | Li2Fe4Br16 | 31.165 | 14 | −294.79681 | −0.033 | 0.0345 |
| VASP | r2scan+rvv10 (spin) | 500 | Li1Fe2Br8 | 37.347 | 14 | −146.96302 |  | 0.1671 |
| VASP | r2scan+rvv10 (spin) | 500 | Li1Fe2Br8 | 37.347 | 14 | −146.71519 |  | 0.3416 |
| VASP | r2scan+rvv10 (spin) | 500 | Li2Fe4Br16 | 37.347 | 8 | −293.44815 |  | 0.3128 |
